# More states and competing phases in DFT: Cs7K6Rb7Tl7N9

DFT here is VASP in r²SCAN+rVV10.

KTl, as DFT relaxed it:
Cmce; a 15.489, b 15.182, c 7.922, α 90.0, β 90.0, γ 90.0
K 8e 0.250 0.722 0.750
K 8d 0.680 0.500 0.000
K 8f 0.000 0.200 0.075
Tl 8f 0.000 0.538 0.777
Tl 16g 0.886 0.607 0.065
K has 14 or 15 neighbours at 3.59–4.79 Å; Tl has 9 or 10 neighbours at 3.07–4.14 Å.

The relaxation of KTl on the coarser k-mesh, printed by the script:
step   energy/eV  volume/Å³  force/(eV/Å)  pressure/GPa  cycles
   1  -732.21166    955.923        0.2417        -0.296       9
   2  -732.27296    936.929         0.251        -0.079      10
   3  -732.53755    922.724        0.1757         0.013      11
   4  -732.69428    914.951        0.0868         0.013      10
   5  -732.76881    909.447        0.0414         0.027      11
   6  -732.80642    906.624        0.0459         0.013      11
   7  -732.81487    906.245        0.0204          0.01      11
   8  -732.81533    907.837        0.0157         -0.01      13
   9  -732.75991    907.837        0.1994         0.008       9
  10  -732.77525    926.108        0.1959        -0.303      21
  11  -732.96303    924.247        0.1766        -0.188      11
  12  -733.11687    925.124        0.1033        -0.152      12
  13  -733.20451    925.128        0.0652        -0.098      12
  14  -733.25262    925.901        0.0492        -0.049      12
  15  -733.26285    927.955        0.0211        -0.013      10
  16  -733.26648    931.416        0.0169        -0.066      11

VASP's OSZICAR for KTl, on the final 3×2×2 k-mesh:
       N       E                     dE             d eps       ncg     rms          rms(c)
DAV:   1    -0.733259123244E+03   -0.73326E+03   -0.55758E+00  2568   0.160E+01    0.593E+00
DAV:   2    -0.733232642876E+03    0.26480E-01   -0.80774E-01  3304   0.575E+00    0.283E+00
DAV:   3    -0.733241656081E+03   -0.90132E-02   -0.85892E-02  3232   0.197E+00    0.104E+00
DAV:   4    -0.733244820473E+03   -0.31644E-02   -0.73776E-03  3432   0.545E-01    0.318E-01
DAV:   5    -0.733244977098E+03   -0.15662E-03   -0.90090E-04  3104   0.210E-01    0.117E-01
DAV:   6    -0.733245016530E+03   -0.39432E-04   -0.16242E-04  2992   0.800E-02    0.216E-02
DAV:   7    -0.733245035871E+03   -0.19341E-04   -0.73763E-06  1592   0.236E-02    0.946E-03
DAV:   8    -0.733245041187E+03   -0.53167E-05   -0.70298E-06  1568   0.191E-02
   1 F= -.73324504E+03 E0= -.73324504E+03  d E =-.908724E-17

Rb, as DFT relaxed it:
I4/mmm; a 5.027, b 5.027, c 7.313, α 90.0, β 90.0, γ 90.0
Rb 2a 0.000 0.000 0.000
Rb has 12 neighbours at 5.03–5.10 Å.

The relaxation of Rb on the coarser k-mesh, printed by the script:
step  energy/eV  volume/Å³  force/(eV/Å)  pressure/GPa  cycles
   1  -15.86997     95.681             0        -0.087      11
   2  -15.87074      93.78             0        -0.035      13
   3  -15.87088     92.407             0         0.006      10

VASP's OSZICAR for Rb, on the final 8×8×9 k-mesh:
       N       E                     dE             d eps       ncg     rms          rms(c)
DAV:   1    -0.158651905438E+02   -0.15865E+02   -0.22477E-01  7060   0.202E+00    0.232E+00
DAV:   2    -0.158663199349E+02   -0.11294E-02   -0.25939E-02 10628   0.635E-01    0.131E+00
DAV:   3    -0.158667714284E+02   -0.45149E-03   -0.90884E-03 10084   0.387E-01    0.419E+00
DAV:   4    -0.158665145136E+02    0.25691E-03   -0.55394E-03 10900   0.289E-01    0.119E+00
DAV:   5    -0.158668637188E+02   -0.34921E-03   -0.18498E-03  7132   0.210E-01    0.114E+00
DAV:   6    -0.158668857809E+02   -0.22062E-04   -0.41188E-04 10340   0.565E-02    0.586E-02
DAV:   7    -0.158668953632E+02   -0.95822E-05   -0.11121E-05  7348   0.151E-02    0.732E-02
DAV:   8    -0.158668951961E+02    0.16703E-06   -0.18993E-06  7700   0.669E-03
   1 F= -.15866895E+02 E0= -.15864890E+02  d E =-.401104E-02

RbTl, as DFT relaxed it:
Cmce; a 15.876, b 15.505, c 8.304, α 90.0, β 90.0, γ 90.0
Rb 8e 0.250 0.284 0.250
Rb 8d 0.677 0.500 0.000
Rb 8f 0.000 0.799 0.934
Tl 8f 0.000 0.454 0.203
Tl 16g 0.888 0.397 0.921
Rb has 12 or 14 neighbours at 3.72–4.76 Å; Tl has 9 or 10 neighbours at 3.07–4.27 Å.

The relaxation of RbTl on the coarser k-mesh, printed by the script:
step   energy/eV  volume/Å³  force/(eV/Å)  pressure/GPa  cycles
   1  -824.64807   1064.605        0.3359        -0.349      16
   2  -824.73319   1043.454        0.3389         -0.15      30
   3  -825.03346   1025.241        0.1702        -0.097      20
   4  -825.19795   1012.434        0.0997        -0.049      16
   5  -825.26326   1004.783        0.0528        -0.024      18
   6  -825.27211   1001.499        0.0262         0.015      20
   7  -825.29983   1001.499        0.2283         0.084      10
   8  -825.29951   1021.662        0.2307        -0.147      20
   9  -825.48663   1005.106        0.1732         0.052      20
  10  -825.58185   1015.775        0.1051        -0.016      18
  11  -825.61389    1021.98         0.031        -0.013      17

VASP's OSZICAR for RbTl, on the final 3×2×2 k-mesh:
       N       E                     dE             d eps       ncg     rms          rms(c)
DAV:   1    -0.825602222856E+03   -0.82560E+03   -0.53586E+00  2808   0.151E+01    0.223E+01
DAV:   2    -0.825596886817E+03    0.53360E-02   -0.76807E-01  3984   0.472E+00    0.209E+01
DAV:   3    -0.825749343795E+03   -0.15246E+00   -0.14588E+00  3560   0.540E+00    0.118E+02
DAV:   4    -0.825587336079E+03    0.16201E+00   -0.17922E+00  3616   0.562E+00    0.122E+01
DAV:   5    -0.825612705756E+03   -0.25370E-01   -0.17047E-01  4176   0.114E+00    0.133E+01
DAV:   6    -0.825615106372E+03   -0.24006E-02   -0.19141E-02  3672   0.622E-01    0.816E+00
DAV:   7    -0.825615104199E+03    0.21729E-05   -0.31523E-03  4072   0.180E-01    0.837E+00
DAV:   8    -0.825614464892E+03    0.63931E-03   -0.71497E-04  3440   0.897E-02    0.643E+00
DAV:   9    -0.825614757277E+03   -0.29238E-03   -0.13404E-02  3128   0.216E-01    0.530E+00
DAV:  10    -0.825614826516E+03   -0.69239E-04   -0.52291E-03  2752   0.128E-01    0.608E+00
DAV:  11    -0.825613751647E+03    0.10749E-02   -0.35188E-03  3064   0.120E-01    0.640E-01
DAV:  12    -0.825613945438E+03   -0.19379E-03   -0.15964E-03  2216   0.670E-02    0.462E-01
DAV:  13    -0.825613979811E+03   -0.34373E-04   -0.12962E-04  1784   0.309E-02    0.382E-01
DAV:  14    -0.825614003048E+03   -0.23236E-04   -0.34813E-05  1896   0.304E-02    0.597E-01
DAV:  15    -0.825614003865E+03   -0.81705E-06   -0.16087E-05  1384   0.216E-02
   1 F= -.82561400E+03 E0= -.82561400E+03  d E =-.601695E-11

Rb8Tl11, as DFT relaxed it:
R-3c; a 10.250, b 10.250, c 52.386, α 90.0, β 90.0, γ 120.0
Rb 36f 0.969 0.269 0.355
Rb 12c 0.667 0.333 0.413
Tl 36f 0.342 0.380 0.386
Tl 18e 0.788 0.000 0.250
Tl 12c 0.000 0.000 0.199
Rb has 12 or 15 neighbours at 3.67–4.63 Å; Tl has 10 or 12 neighbours at 3.07–4.18 Å.

The relaxation of Rb8Tl11 on the coarser k-mesh, printed by the script:
step    energy/eV  volume/Å³  force/(eV/Å)  pressure/GPa  cycles
   1  -1417.93277   1610.132        0.2121        -0.272      13
   2  -1417.91775   1578.143         0.231        -0.059      28
   3  -1417.94965   1571.062        0.1356          0.15      17
   4  -1418.00887   1588.826        0.0188        -0.007      18

VASP's OSZICAR for Rb8Tl11, on the final 4×4×2 k-mesh:
       N       E                     dE             d eps       ncg     rms          rms(c)
DAV:   1    -0.141802194579E+04   -0.14180E+04   -0.86971E+00  7968   0.166E+01    0.266E+01
DAV:   2    -0.141800406981E+04    0.17876E-01   -0.13966E+00 11008   0.647E+00    0.247E+01
DAV:   3    -0.141804073457E+04   -0.36665E-01   -0.43162E-01  9888   0.375E+00    0.147E+01
DAV:   4    -0.141802303746E+04    0.17697E-01   -0.21151E-01 10944   0.272E+00    0.105E+01
DAV:   5    -0.141802949321E+04   -0.64558E-02   -0.35133E-02 11696   0.709E-01    0.550E+00
DAV:   6    -0.141802901277E+04    0.48044E-03   -0.92029E-03 10696   0.532E-01    0.450E-01
DAV:   7    -0.141802919248E+04   -0.17970E-03   -0.16615E-03 12096   0.177E-01    0.153E-01
DAV:   8    -0.141802922739E+04   -0.34906E-04   -0.31421E-04  9592   0.554E-02    0.249E-01
DAV:   9    -0.141802924164E+04   -0.14251E-04   -0.99208E-05  7200   0.349E-02    0.515E-02
DAV:  10    -0.141802925655E+04   -0.14914E-04   -0.25410E-05  4320   0.281E-02    0.110E-01
DAV:  11    -0.141802926097E+04   -0.44150E-05   -0.95347E-06  3656   0.224E-02
   1 F= -.14180293E+04 E0= -.14179900E+04  d E =-.785751E-01

K8Tl11, as DFT relaxed it:
R-3c; a 9.939, b 9.939, c 50.718, α 90.0, β 90.0, γ 120.0
K 36f 0.028 0.730 0.145
K 12c 0.333 0.667 0.087
Tl 36f 0.324 0.362 0.948
Tl 18e 0.114 0.448 0.917
Tl 12c 0.333 0.667 0.969
K has 12 or 15 neighbours at 3.53–4.50 Å; Tl has 10 or 12 neighbours at 3.06–4.01 Å.

The relaxation of K8Tl11 on the coarser k-mesh, printed by the script:
step    energy/eV  volume/Å³  force/(eV/Å)  pressure/GPa  cycles
   1  -1294.51385   1480.322        0.2032         -0.49       9
   2  -1294.53276   1450.906        0.2018        -0.251      13
   3  -1294.53008   1420.451        0.1358          0.31      12
   4  -1294.61003    1446.37        0.0083        -0.022      17

VASP's OSZICAR for K8Tl11, on the final 4×4×2 k-mesh:
       N       E                     dE             d eps       ncg     rms          rms(c)
DAV:   1    -0.129467039437E+04   -0.12947E+04   -0.81175E+00  7264   0.158E+01    0.583E+00
DAV:   2    -0.129463072119E+04    0.39673E-01   -0.12192E+00  9680   0.595E+00    0.235E+00
DAV:   3    -0.129463866395E+04   -0.79428E-02   -0.11283E-01  9184   0.190E+00    0.125E+00
DAV:   4    -0.129464492812E+04   -0.62642E-02   -0.10394E-02  9960   0.439E-01    0.599E-01
DAV:   5    -0.129464517508E+04   -0.24696E-03   -0.22161E-03  8264   0.300E-01    0.185E-01
DAV:   6    -0.129464524711E+04   -0.72034E-04   -0.34003E-04  8456   0.992E-02    0.789E-02
DAV:   7    -0.129464527593E+04   -0.28817E-04   -0.50459E-05  5392   0.329E-02    0.105E-02
DAV:   8    -0.129464528118E+04   -0.52501E-05   -0.60329E-06  3952   0.201E-02
   1 F= -.12946453E+04 E0= -.12946105E+04  d E =-.694762E-01

CsRb8, as DFT relaxed it:
I4/mmm; a 17.055, b 17.055, c 5.910, α 90.0, β 90.0, γ 90.0
Cs 2a 0.000 0.000 0.000
Rb 8h 0.330 0.330 0.000
Rb 8i 0.000 0.665 0.000
Cs has 8 neighbours at 5.06 Å; Rb has 8 neighbours at 4.85–5.06 Å.

The relaxation of CsRb8 on the coarser k-mesh, printed by the script:
step   energy/eV  volume/Å³  force/(eV/Å)  pressure/GPa  cycles
   1  -153.06836    887.124        0.0377        -0.075      42
   2  -153.07403    869.497        0.0384        -0.025      29
   3   -153.0926    864.362        0.0119        -0.008      35
   4  -153.10976    861.562        0.0233         0.001      25
   5  -153.20833    857.942        0.0444         0.012       5
   6  -153.12489    857.942        0.0456         0.014      48
   7  -153.12306    875.214        0.0437        -0.038      31
   8  -153.15024     857.46         0.029          0.01      44
   9   -153.1684    855.842        0.0219         0.011      31
  10  -153.27135    854.315        0.0204         0.013       5
  11  -153.28619    852.055        0.0168         0.019      29
  12   -153.2955    852.443        0.0095          0.02      19
  13  -153.29725    859.446        0.0015        -0.009      25

VASP's OSZICAR for CsRb8, on the final 6×3×3 k-mesh:
       N       E                     dE             d eps       ncg     rms          rms(c)
DAV:   1     0.654753720948E+03    0.65475E+03   -0.31344E+04  3840   0.117E+03
DAV:   2    -0.410406464396E+02   -0.69579E+03   -0.67868E+03  5460   0.240E+02
DAV:   3    -0.175324501063E+03   -0.13428E+03   -0.13357E+03  4905   0.115E+02
DAV:   4    -0.186970278502E+03   -0.11646E+02   -0.11638E+02  5640   0.266E+01
DAV:   5    -0.187418081022E+03   -0.44780E+00   -0.44770E+00  6540   0.676E+00
DAV:   6    -0.187432064444E+03   -0.13983E-01   -0.13983E-01  6720   0.997E-01    0.295E+02
DAV:   7    -0.153256859740E+03    0.34175E+02   -0.26945E+01  4635   0.854E+00    0.791E+01
DAV:   8    -0.153460854826E+03   -0.20400E+00   -0.44283E+00  6375   0.545E+00    0.218E+02
DAV:   9    -0.153219374970E+03    0.24148E+00   -0.40537E+00  6510   0.484E+00    0.456E+01
DAV:  10    -0.153238740883E+03   -0.19366E-01   -0.82062E-02  4845   0.123E+00    0.364E+01
DAV:  11    -0.153291949394E+03   -0.53209E-01   -0.17958E+00  5685   0.361E+00    0.142E+02
DAV:  12    -0.153218762918E+03    0.73186E-01   -0.81313E-01  6315   0.237E+00    0.373E+01
DAV:  13    -0.153222502267E+03   -0.37393E-02   -0.11533E-01  6090   0.103E+00    0.202E+01
DAV:  14    -0.153219016706E+03    0.34856E-02   -0.40676E-02  5880   0.655E-01    0.577E+00
DAV:  15    -0.153213030264E+03    0.59864E-02   -0.10848E-02  5445   0.353E-01    0.132E+00
DAV:  16    -0.153206136304E+03    0.68940E-02   -0.30363E-02  5520   0.484E-01    0.368E+00
DAV:  17    -0.153206186782E+03   -0.50478E-04   -0.36289E-03  5985   0.242E-01    0.628E-01
DAV:  18    -0.153206205320E+03   -0.18538E-04   -0.25646E-04  5595   0.700E-02    0.757E-01
DAV:  19    -0.153206272473E+03   -0.67153E-04   -0.10918E-04  6105   0.404E-02    0.368E-01
DAV:  20    -0.153206346645E+03   -0.74173E-04   -0.11595E-04  5370   0.460E-02    0.479E-01
DAV:  21    -0.153206415171E+03   -0.68526E-04   -0.86813E-05  4500   0.368E-02    0.531E-01
DAV:  22    -0.153206442116E+03   -0.26944E-04   -0.80721E-05  5070   0.298E-02    0.515E-01
DAV:  23    -0.153206449822E+03   -0.77065E-05   -0.66619E-05  5175   0.238E-02    0.125E-01
DAV:  24    -0.153206454421E+03   -0.45985E-05   -0.10902E-05  3930   0.111E-02    0.596E-02
DAV:  25    -0.153206462313E+03   -0.78926E-05   -0.22911E-05  4080   0.993E-03    0.628E-02
DAV:  26    -0.153206467914E+03   -0.56011E-05   -0.99119E-06  3540   0.802E-03    0.881E-02
DAV:  27    -0.153206469708E+03   -0.17932E-05   -0.15098E-06  2505   0.480E-03
   1 F= -.15320647E+03 E0= -.15318874E+03  d E =-.354522E-01  mag=     0.0013

Further known sources of error: the electrons' incomplete convergence.
